# Phonons of ScH2 in DFT: Sc5Sb2H21

Calculated with VASP (r²SCAN+rVV10) and phonopy.

## The displacements

| Run | Atom | Displacement (Å) | Energy above the undisplaced cell (meV) | Restoring force over displacement (eV/Å²) | Electronic steps |
| --- | --- | --- | --- | --- | --- |
| 1 | H 1 | 0.0000 0.0141 0.0141 | 1.08 | 4.683 | 9 |
| 2 | Sc 55 | 0.0000 0.0141 0.0141 | 2.06 | 10.119 | 9 |
| 3 | H 1 | 0.0000 −0.0141 −0.0141 | 1.08 | 4.688 | 11 |
| 4 | Sc 55 | 0.0000 −0.0141 −0.0141 | 2.06 | 10.045 | 9 |

## The run that the report quotes

```
DAV:   3    -0.613411692633E+03    0.40219E-02   -0.20639E-01 15768   0.244E+00    0.545E-01
DAV:   4    -0.613415987596E+03   -0.42950E-02   -0.41608E-02 15632   0.113E+00    0.278E-01
DAV:   5    -0.613416834147E+03   -0.84655E-03   -0.89848E-03 15384   0.587E-01    0.116E-01
DAV:   6    -0.613417124792E+03   -0.29064E-03   -0.14996E-03 16784   0.163E-01    0.313E-02
DAV:   7    -0.613417115075E+03    0.97175E-05   -0.37419E-04 15888   0.785E-02    0.126E-02
DAV:   8    -0.613417122855E+03   -0.77804E-05   -0.66928E-05 11920   0.335E-02    0.731E-03
DAV:   9    -0.613417125012E+03   -0.21568E-05   -0.17307E-05  9360   0.174E-02
   1 F= -.61341713E+03 E0= -.61338551E+03  d E =-.632285E-01
```

```
  FREE ENERGIE OF THE ION-ELECTRON SYSTEM (eV)
  ---------------------------------------------------
  free  energy   TOTEN  =      -613.41712501 eV

  energy  without entropy=     -613.35389650  energy(sigma->0) =     -613.38551076
 POSITION                                       TOTAL-FORCE (eV/Angst)
 -----------------------------------------------------------------------------------
      3.56425      3.56425      3.56425         0.014366      0.017856      0.017856
      3.56425      5.94042      5.94042         0.000088     -0.000103     -0.000103
      3.56425      8.31659      8.31659        -0.012541      0.016230      0.016230
      5.94042      3.56425      5.94042        -0.000206      0.000407      0.000164
      5.94042      5.94042      8.31659         0.000289      0.000128      0.000385
      5.94042      8.31659     10.69276         0.000047     -0.000106     -0.000096
      8.31659      3.56425      8.31659         0.000189      0.003398      0.003826
      8.31659      5.94042     10.69276        -0.001809      0.001728      0.001779
      8.31659      8.31659     13.06892         0.001863      0.001692      0.001679
      5.94042      5.94042      3.56425        -0.000206      0.000164      0.000407
      5.94042      8.31659      5.94042         0.000289      0.000385      0.000128
      5.94042     10.69276      8.31659         0.000047     -0.000096     -0.000106
      8.31659      5.94042      5.94042         0.000018      0.000396      0.000396
      8.31659      8.31659      8.31659        -0.000152     -0.000266     -0.000266
      8.31659     10.69276     10.69276         0.000246     -0.000287     -0.000287
     10.69276      5.94042      8.31659         0.001396      0.002338     -0.001397
     10.69276      8.31659     10.69276         0.000086     -0.000081     -0.000060
     10.69276     10.69276     13.06892        -0.001244     -0.001451      0.002324
      8.31659      8.31659      3.56425         0.000189      0.003826      0.003398
      8.31659     10.69276      5.94042        -0.001809      0.001779      0.001728
      8.31659     13.06892      8.31659         0.001863      0.001679      0.001692
     10.69276      8.31659      5.94042         0.001396     -0.001397      0.002338
     10.69276     10.69276      8.31659         0.000086     -0.000060     -0.000081
     10.69276     13.06892     10.69276        -0.001244      0.002324     -0.001451
     13.06892      8.31659      8.31659        -0.000558      0.000409      0.000409
     13.06892     10.69276     10.69276         0.000699      0.000418      0.000418
     13.06892     13.06892     13.06892         0.000097      0.000317      0.000317
      1.18808      1.18808      1.18808         0.012541      0.016230      0.016230
      1.18808      3.56425      3.56425        -0.014366      0.017856      0.017856
      1.18808      5.94042      5.94042        -0.000088     -0.000103     -0.000103
      3.56425      1.18808      3.56425        -0.000189      0.003826      0.003398
      3.56425      3.56425      5.94042         0.001809      0.001779      0.001728
      3.56425      5.94042      8.31659        -0.001863      0.001679      0.001692
      5.94042      1.18808      5.94042        -0.000289      0.000385      0.000128
      5.94042      3.56425      8.31659        -0.000047     -0.000096     -0.000106
      5.94042      5.94042     10.69276         0.000206      0.000164      0.000407
      3.56425      3.56425      1.18808        -0.000189      0.003398      0.003826
      3.56425      5.94042      3.56425         0.001809      0.001728      0.001779
      3.56425      8.31659      5.94042        -0.001863      0.001692      0.001679
      5.94042      3.56425      3.56425        -0.000699      0.000418      0.000418
      5.94042      5.94042      5.94042        -0.000097      0.000317      0.000317
      5.94042      8.31659      8.31659         0.000558      0.000409      0.000409
      8.31659      3.56425      5.94042         0.001244     -0.001451      0.002324
      8.31659      5.94042      8.31659        -0.001396      0.002338     -0.001397
      8.31659      8.31659     10.69276        -0.000086     -0.000081     -0.000060
      5.94042      5.94042      1.18808        -0.000289      0.000128      0.000385
      5.94042      8.31659      3.56425        -0.000047     -0.000106     -0.000096
      5.94042     10.69276      5.94042         0.000206      0.000407      0.000164
      8.31659      5.94042      3.56425         0.001244      0.002324     -0.001451
      8.31659      8.31659      5.94042        -0.001396     -0.001397      0.002338
      8.31659     10.69276      8.31659        -0.000086     -0.000060     -0.000081
     10.69276      5.94042      5.94042        -0.000018      0.000396      0.000396
     10.69276      8.31659      8.31659         0.000152     -0.000266     -0.000266
     10.69276     10.69276     10.69276        -0.000246     -0.000287     -0.000287
      2.37617      2.39031      2.39031        -0.000000     -0.143098     -0.143098
      2.37617      4.75234      4.75234        -0.000000      0.013190      0.013190
      2.37617      7.12850      7.12850        -0.000000      0.012516      0.012516
      4.75234      2.37617      4.75234         0.005031     -0.002145      0.007390
      4.75234      4.75234      7.12850        -0.000587     -0.001688     -0.001901
      4.75234      7.12850      9.50467        -0.005819      0.007482     -0.002556
      7.12850      2.37617      7.12850         0.005819     -0.002556      0.007482
      7.12850      4.75234      9.50467        -0.005031      0.007390     -0.002145
      7.12850      7.12850     11.88084         0.000587     -0.001901     -0.001688
      4.75234      4.75234      2.37617         0.005031      0.007390     -0.002145
      4.75234      7.12850      4.75234        -0.000587     -0.001901     -0.001688
      4.75234      9.50467      7.12850        -0.005819     -0.002556      0.007482
      7.12850      4.75234      4.75234        -0.001936      0.000124      0.000124
      7.12850      7.12850      7.12850         0.002045      0.000310      0.000310
      7.12850      9.50467      9.50467         0.000302      0.003284      0.003284
      9.50467      4.75234      7.12850        -0.000000      0.001787      0.002200
      9.50467      7.12850      9.50467        -0.000000     -0.008707      0.003650
      9.50467      9.50467     11.88084        -0.000000      0.002839     -0.008230
      7.12850      7.12850      2.37617         0.005819      0.007482     -0.002556
      7.12850      9.50467      4.75234        -0.005031     -0.002145      0.007390
      7.12850     11.88084      7.12850         0.000587     -0.001688     -0.001901
      9.50467      7.12850      4.75234        -0.000000      0.002200      0.001787
      9.50467      9.50467      7.12850        -0.000000      0.003650     -0.008707
      9.50467     11.88084      9.50467        -0.000000     -0.008230      0.002839
     11.88084      7.12850      7.12850        -0.002045      0.000310      0.000310
     11.88084      9.50467      9.50467        -0.000302      0.003284      0.003284
     11.88084     11.88084     11.88084         0.001936      0.000124      0.000124
 -----------------------------------------------------------------------------------
    total drift:                               -0.000000     -0.004942     -0.004942
```

## Frequencies at the wave vectors that the supercell holds, in THz

(0.000, −0.333, 0.000): 4.75 4.75 7.06 30.93 30.93 32.88 34.69 35.30 35.30

(−0.333, 0.333, 0.333): 5.77 7.00 8.40 30.19 31.58 32.72 33.79 34.43 37.36

(0.333, 0.333, 0.000): 6.11 6.11 7.60 30.58 30.58 31.39 34.68 35.86 35.86

Further known sources of error: the electrons' incomplete convergence.
